# A pull to the peak of the stress for F1-1: Li18ScAlCrGa2FeP12

Its self-consistent runs, the preliminary ones and those for corrections included. Energies and band edges depend on the cutoff and k-points, and different programs and functionals share no zero. A gap that is reported also takes in k-points off these meshes
| Program | Functional | Cutoff (eV) | Cell | Å³/atom | k-points | Energy (eV) | Band edges on its mesh (eV) | Pressure (GPa) | Largest force (eV/Å) |
| --- | --- | --- | --- | --- | --- | --- | --- | --- | --- |
| Our DFT code | r2scan+rvv10 (spin) | 500 | Li18Sc1Cr1Fe1Ga2Al1P12 | 16.377 | 10 | −30947.72136 |  | 0.296 | 0.1761 |
| Our DFT code | r2scan+rvv10 (spin) | 500 | Li18Sc1Cr1Fe1Ga2Al1P12 | 16.455 | 16 | −30947.73594 | 5.0099 5.6583 | 0.005 | 0.0042 |
| Our DFT code | r2scan+rvv10 (spin) | 500 | Li18Sc1Cr1Fe1Ga2Al1P12 | 16.455 | 34 | −30947.73592 | 5.0481 5.6104 | 0.005 | 0.0041 |
| Our DFT code | r2scan+rvv10 (spin) | 500 | Li18Sc1Cr1Fe1Ga2Al1P12 | 16.455 | 27 | −30947.73593 | 5.0457 5.6481 | 0.005 | 0.0041 |
| Our DFT code | r2scan+rvv10 (spin) | 500 | Li18Sc1Cr1Fe1Ga2Al1P12 | 16.527 | 37 | −30947.71963 | 5.0101 5.6085 | −0.191 | 0.0019 |
| Our DFT code | r2scan+rvv10 (spin) | 500 | Li18Sc1Cr1Fe1Ga2Al1P12 | 16.693 | 37 | −30947.70657 | 4.9218 5.5198 | −0.640 | 0.0018 |
| Our DFT code | r2scan+rvv10 (spin) | 500 | Li18Sc1Cr1Fe1Ga2Al1P12 | 16.693 | 37 | −30947.70588 | 4.9214 5.5299 | −0.662 | 0.0007 |
| Our DFT code | r2scan+rvv10 (spin) | 500 | Li18Sc1Cr1Fe1Ga2Al1P12 | 16.526 | 37 | −30947.70504 | 5.0110 5.6089 | −0.209 | 0.0017 |
| Our DFT code | r2scan+rvv10 (spin) | 500 | Li18Sc1Cr1Fe1Ga2Al1P12 | 16.526 | 37 | −30947.70462 | 5.0110 5.6121 | −0.162 | 0.0002 |
| Our DFT code | r2scan+rvv10 (spin) | 500 | Li18Sc1Cr1Fe1Ga2Al1P12 | 16.526 | 37 | −30947.70559 | 5.0121 5.5992 | −0.166 | 0.0004 |
| Our DFT code | r2scan+rvv10 (spin) | 500 | Li18Sc1Cr1Fe1Ga2Al1P12 | 16.561 | 37 | −30947.72008 | 4.9917 5.5915 | −0.286 | 0.0021 |
| Our DFT code | r2scan+rvv10 (spin) | 500 | Li18Sc1Cr1Fe1Ga2Al1P12 | 16.870 | 37 | −30947.49972 | 4.8416 5.4561 | −1.000 | 0.0017 |
| Our DFT code | r2scan+rvv10 (spin) | 500 | Li18Sc1Cr1Fe1Ga2Al1P12 | 16.878 | 37 | −30947.49984 | 4.8377 5.4525 | −1.019 | 0.0009 |
| Our DFT code | r2scan+rvv10 (spin) | 500 | Li18Sc1Cr1Fe1Ga2Al1P12 | 17.286 | 37 | −30946.90894 | 4.6672 5.2879 | −1.546 | 0.0054 |
| Our DFT code | r2scan+rvv10 (spin) | 500 | Li18Sc1Cr1Fe1Ga2Al1P12 | 17.314 | 37 | −30946.91060 | 4.6528 5.2759 | −1.609 | 0.0094 |
| Our DFT code | r2scan+rvv10 (spin) | 500 | Li18Sc1Cr1Fe1Ga2Al1P12 | 17.736 | 37 | −30946.17404 | 4.4914 5.1269 | −1.722 | 0.0099 |
| Our DFT code | r2scan+rvv10 (spin) | 500 | Li18Sc1Cr1Fe1Ga2Al1P12 | 17.764 | 37 | −30946.17731 | 4.4783 5.1172 | −1.765 | 0.0052 |
| Our DFT code | r2scan+rvv10 (spin) | 500 | Li18Sc1Cr1Fe1Ga2Al1P12 | 18.200 | 37 | −30945.42859 | 4.3209 4.9347 | −1.759 | 0.0100 |
| Our DFT code | r2scan+rvv10 (spin) | 500 | Li18Sc1Cr1Fe1Ga2Al1P12 | 18.196 | 37 | −30945.43060 | 4.3247 4.9367 | −1.746 | 0.0066 |
| Our DFT code | r2scan+rvv10 (spin) | 500 | Li18Sc1Cr1Fe1Ga2Al1P12 | 18.614 | 37 | −30944.73395 | 4.2162 4.7796 | −1.668 | 0.0043 |
| Our DFT code | r2scan+rvv10 (spin) | 500 | Li18Sc1Cr1Fe1Ga2Al1P12 | 18.580 | 37 | −30944.73497 | 4.2335 4.7943 | −1.602 | 0.0075 |
| Our DFT code | r2scan+rvv10 (spin) | 500 | Li18Sc1Cr1Fe1Ga2Al1P12 | 17.541 | 37 | −30946.55096 | 4.5644 5.1947 | −1.721 | 0.0124 |
